# Phonons of Au3F8 in DFT: Dy3Au4F13

Calculated with VASP (r²SCAN+rVV10) and phonopy.

## The displacements

| Run | Atom | Displacement (Å) | Energy above the undisplaced cell (meV) | Restoring force over displacement (eV/Å²) | Electronic steps |
| --- | --- | --- | --- | --- | --- |
| 1 | Au 1 | 0.0135 0.0000 0.0148 | 6.70 | 30.633 | 22 |
| 2 | Au 1 | 0.0133 0.0000 −0.0149 | 6.38 | 28.168 | 22 |
| 3 | Au 1 | 0.0000 0.0200 0.0000 | 9.71 | 45.839 | 40 |
| 4 | Au 9 | 0.0135 0.0000 0.0148 | 1.70 | 5.552 | 22 |
| 5 | Au 9 | 0.0133 0.0000 −0.0149 | 4.30 | 18.645 | 40 |
| 6 | Au 9 | 0.0000 0.0200 0.0000 | 3.77 | 15.964 | 40 |
| 7 | F 13 | 0.0135 0.0000 0.0148 | 1.78 | 6.705 | 22 |
| 8 | F 13 | 0.0133 0.0000 −0.0149 | 1.14 | 3.429 | 23 |
| 9 | F 13 | 0.0000 0.0200 0.0000 | 4.28 | 18.777 | 22 |
| 10 | F 21 | 0.0135 0.0000 0.0148 | 2.78 | 10.324 | 22 |
| 11 | F 21 | 0.0133 0.0000 −0.0149 | 3.16 | 11.652 | 22 |
| 12 | F 21 | 0.0000 0.0200 0.0000 | 1.94 | 6.791 | 23 |
| 13 | F 25 | 0.0135 0.0000 0.0148 | 1.46 | 5.498 | 23 |
| 14 | F 25 | 0.0133 0.0000 −0.0149 | 2.04 | 6.739 | 23 |
| 15 | F 25 | 0.0000 0.0200 0.0000 | 3.58 | 16.072 | 22 |
| 16 | F 33 | 0.0135 0.0000 0.0148 | 2.73 | 10.686 | 23 |
| 17 | F 33 | 0.0133 0.0000 −0.0149 | 2.86 | 10.980 | 22 |
| 18 | F 33 | 0.0000 0.0200 0.0000 | 1.99 | 7.078 | 22 |
| 19 | Au 1 | −0.0135 0.0000 −0.0148 | 6.72 | 30.534 | 22 |
| 20 | Au 1 | −0.0133 0.0000 0.0149 | 6.06 | 28.213 | 22 |
| 21 | Au 1 | 0.0000 −0.0200 0.0000 | 9.85 | 46.111 | 40 |
| 22 | F 13 | −0.0135 0.0000 −0.0148 | 2.08 | 6.656 | 22 |
| 23 | F 13 | −0.0133 0.0000 0.0149 | 1.39 | 3.361 | 22 |
| 24 | F 13 | 0.0000 −0.0200 0.0000 | 4.09 | 17.107 | 22 |
| 25 | F 21 | −0.0135 0.0000 −0.0148 | 2.39 | 9.701 | 23 |
| 26 | F 21 | −0.0133 0.0000 0.0149 | 2.68 | 11.649 | 22 |
| 27 | F 21 | 0.0000 −0.0200 0.0000 | 1.93 | 6.613 | 22 |
| 28 | F 25 | −0.0135 0.0000 −0.0148 | 1.90 | 5.479 | 22 |
| 29 | F 25 | −0.0133 0.0000 0.0149 | 1.82 | 6.555 | 22 |
| 30 | F 25 | 0.0000 −0.0200 0.0000 | 3.77 | 14.964 | 22 |
| 31 | F 33 | −0.0135 0.0000 −0.0148 | 2.65 | 10.359 | 22 |
| 32 | F 33 | −0.0133 0.0000 0.0149 | 2.84 | 11.554 | 22 |
| 33 | F 33 | 0.0000 −0.0200 0.0000 | 1.98 | 6.900 | 22 |
| 34 | Au 9 | −0.0135 0.0000 −0.0148 | 1.70 | 5.560 | 22 |
| 35 | Au 9 | −0.0133 0.0000 0.0149 | 4.30 | 18.645 | 40 |
| 36 | Au 9 | 0.0000 −0.0200 0.0000 | 3.77 | 15.964 | 40 |

## The run that the report quotes

```
DAV:  34    -0.732496782411E+03    0.72614E-08   -0.66786E-08  5976   0.147E-03    0.110E-03
DAV:  35    -0.732496782431E+03   -0.20518E-07   -0.38985E-08  5936   0.207E-03    0.652E-04
DAV:  36    -0.732496782425E+03    0.67230E-08   -0.26228E-08  5856   0.996E-04    0.708E-04
DAV:  37    -0.732496782428E+03   -0.31723E-08   -0.17687E-08  5840   0.136E-03    0.621E-04
DAV:  38    -0.732496782428E+03   -0.52387E-09   -0.11920E-08  5808   0.711E-04    0.599E-04
DAV:  39    -0.732496782433E+03   -0.49913E-08   -0.87054E-09  5768   0.945E-04    0.650E-04
DAV:  40    -0.732496782426E+03    0.76252E-08   -0.63767E-09  5760   0.523E-04
   1 F= -.73249678E+03 E0= -.73249678E+03  d E =-.903228E-21  mag=     4.0000
```

```
  FREE ENERGIE OF THE ION-ELECTRON SYSTEM (eV)
  ---------------------------------------------------
  free  energy   TOTEN  =      -732.49678243 eV

  energy  without entropy=     -732.49678243  energy(sigma->0) =     -732.49678243
 POSITION                                       TOTAL-FORCE (eV/Angst)
 -----------------------------------------------------------------------------------
      6.49200      5.56121     -0.64170         0.010091     -0.002456     -0.001453
      1.36567      5.56121     -0.61626        -0.033624     -0.373389     -0.154194
      6.31258      0.23523     -2.25768        -0.010824      0.006169     -0.000426
      6.33510      0.23523      3.41390        -0.011025      0.005599     -0.003569
      3.76067      5.09075      0.59083        -0.015147      0.006323      0.000878
      8.88701      5.09075      0.56539        -0.006519      0.003644      0.000030
      3.94009     10.41674      2.20681         0.013438     -0.001658      0.004465
      3.91758     10.41674     -3.46477         0.009476     -0.000317      0.001345
      0.92362      1.05209      0.80003        -0.017347      0.004850      0.007452
      6.04996      1.05209      0.77459        -0.015007      0.000141      0.004374
      6.75463      6.37808     -3.67397         0.023813     -0.105399      0.102829
      6.77714      6.37808      1.99761         0.013449     -0.006171      0.000638
      4.35150      6.97385      3.96219         0.006269     -0.003407      0.012169
      4.32899      6.97385     -1.70939         0.006777      0.000773      0.010951
      8.47560      1.64787     -1.18999        -0.004210      0.013746     -0.010201
      3.34926      1.64787     -1.16455        -0.004480      0.016757     -0.007958
      5.90117      3.67811     -4.01306        -0.004871     -0.001264     -0.014311
      5.92369      3.67811      1.65852        -0.005611     -0.003465     -0.010585
      1.77708      9.00409      1.13912        -0.004055     -0.237142     -0.095021
      6.90341      9.00409      1.11368         0.004712     -0.011207      0.008702
      4.24339      7.78513      1.40293        -0.001080     -0.003622     -0.000295
      4.22088      7.78513     -4.26866        -0.002237     -0.003147     -0.001151
      3.45737      2.45914      1.39471         0.002303      0.004908     -0.002170
      8.58371      2.45914      1.36928         0.002176      0.003554     -0.001506
      6.00928      2.86684     -1.45380         0.002517      0.001681      0.003068
      6.03180      2.86684      4.21779         0.002910      0.003145      0.003198
      6.79530      8.19282     -1.44558        -0.001945     -0.005376      0.002008
      1.66896      8.19282     -1.42015        -0.008865     -0.147747      0.143198
      3.49805      4.27389      3.62310        -0.014058      0.003130      0.000907
      3.47553      4.27389     -2.04848        -0.018940      0.003250      0.002512
      9.32905      9.59987     -0.85090         0.010635      0.003376     -0.002650
      4.20271      9.59987     -0.82546         0.018258      0.001384     -0.005935
      1.61656      7.23107      0.25094         0.081385      0.924007      0.002611
      6.74290      7.25107      0.22550        -0.006212      0.012820      0.006399
      6.06169      1.92509     -3.12488         0.006087     -0.013761     -0.007773
      6.08420      1.92509      2.54670         0.005898     -0.008803     -0.006871
      8.63611      3.40090     -0.30181         0.002845     -0.013131     -0.006254
      3.50977      3.40090     -0.27637         0.011547     -0.025802     -0.009065
      4.19099      8.72688      3.07401        -0.005525      0.008818      0.001041
      4.16847      8.72688     -2.59757        -0.008445      0.004306      0.005344
      7.68951      0.00000     -0.03815         0.003238     -0.005450     -0.001246
      2.56317      0.00000     -0.01272        -0.017916     -0.053905      0.016226
      5.13759      5.32598      2.81036        -0.005938      0.003051     -0.013887
      5.11508      5.32598     -2.86123        -0.013942     -0.008813      0.016175
 -----------------------------------------------------------------------------------
    total drift:                                0.000119     -0.000094      0.000598
```

## Frequencies at the wave vectors that the supercell holds, in THz

(0.500, 0.500, 0.000): 0.93 1.01 1.43 1.60 1.64 1.66 1.66 1.81 1.86 1.96 2.32 2.33 2.38 2.41 2.44 2.52 3.01 3.14 3.33 3.78 4.11 4.20 4.26 4.45 4.48 4.80 5.32 5.69 5.81 5.88 6.07 6.39 6.53 6.66 7.05 7.14 7.21 7.33 7.46 7.63 7.80 8.16 8.56 8.79 9.88 10.33 10.64 10.65 11.08 11.19 14.62 15.25 15.45 15.56 15.75 15.91 16.04 16.07 17.48 17.48 17.63 17.65 17.70 17.82 17.93 17.93

Further known sources of error: the electrons' incomplete convergence.
